# Powder patterns and thermal motion: Fr5Hg, polymorph S9

DFT here is VASP in r²SCAN+rVV10.

Fr5Hg is treated as an alloy, with no charges.

Conventional cell of polymorph S9 in DFT, without thermal expansion
| Space group | a (Å) | b | c | α (°) | β | γ |
| --- | --- | --- | --- | --- | --- | --- |
| P1 | 5.160 | 19.356 | 46.925 | 79.6 | 88.7 | 88.9 |

Its highest X-ray peaks from 2θ = 3.1° to 70°, simulated for a wavelength of 1.5406 Å and lines 0.12° wide, each given by the reflection that adds the most at its top
| h k l | d (Å) | 2θ (°) | Peak's height (highest = 100) |
| --- | --- | --- | --- |
| 0 0 2 | 23.070 | 3.83 | 100 |
| 0 0 10 | 4.614 | 19.22 | 64 |
| −1 1 5 | 4.422 | 20.06 | 74 |
| 1 −1 5 | 4.317 | 20.56 | 53 |
| 0 4 −4 | 4.142 | 21.43 | 51 |
| 1 3 1 | 4.064 | 21.85 | 47 |

Mean square displacements in S9 at 300 K, in PET-MAD (Å²)
| Hg | Fr |
| --- | --- |
| 0.0559 | 0.0525 |

Limits and warnings
Texture, absorption, anomalous scattering and diffuse scattering are left out.
The peaks' angles have no error bar, since PET-MAD's relaxed structure is too far from DFT's for their lines to be compared.
No thermal expansion could be calculated for S9, so its cell is the static one, and a warm sample's lines would shift.
For these phonons DFT's structure of S9 was relaxed afresh in PET-MAD, which changed it by 11.3% in volume and up to 0.70 Å in an atom's place. Only the thermal motion and expansion come from the result, which can differ from the search's structure too.
With the force constants interpolated between the supercell's own wave vectors, S9 has imaginary modes down to 0.20i THz, which are left out of any sum that meets them. At q = (−1/3, −1/15, 4/15) in the conventional cell's reciprocal axes, interpolation gives 0.20i THz, and a supercell that holds that wave vector gives 0.40 THz. So that mode is an artefact of the interpolation.
In S9 55% of the rms force at 100 K isn't harmonic, so its values at that temperature and above are rough.
No neutron scattering length is tabulated for Fr in pymatgen, so there is no neutron pattern.

Potential
The potential here is PET-MAD (pet-mad-s v1.6.0), an open one that learned r²SCAN and covers these elements. It has no spin–orbit coupling, and no bar covers that. Fr is given a mass of 223.02, and the heat and damage of radioactive decay are left out.
